# Adsorption by DFT for S3: TlPPo3

Its self-consistent runs, the preliminary ones and those for corrections included. Energies and band edges depend on the program, functional, cutoff and k-points. A gap that is reported also takes in k-points off these meshes. This build of our DFT code has its own zero of energy, so its totals and levels can't be compared with an earlier build's, and its gaps can differ too
| Program | Functional | Cutoff (eV) | Cell | Å³/atom | k-points | Energy (eV) | Band edges on its mesh (eV) | Pressure (GPa) | Largest force (eV/Å) |
| --- | --- | --- | --- | --- | --- | --- | --- | --- | --- |
| Our DFT code | r2scan+rvv10 | 500 | Tl8P8Po24 | 34.842 | 5 | −38.80039 |  | −0.139 | 0.3031 |
| Our DFT code | r2scan+rvv10 | 500 | Tl8P8Po24 | 34.303 | 16 | −39.18077 |  | −0.001 | 0.0032 |
| Our DFT code | r2scan+rvv10 | 500 | Tl8P8Po24 | 34.252 | 41 | −39.11622 |  | −0.002 | 0.0135 |
| Our DFT code | r2scan+rvv10 | 500 | P8Po24Tl8 | 67.545 | 10 | −35.43242 |  | −0.095 | 0.5707 |
| Our DFT code | r2scan+rvv10 | 500 | P8Po24Tl8 | 67.545 | 10 | −35.44130 |  | −0.081 | 0.5323 |
| Our DFT code | r2scan+rvv10 | 500 | P8Po24Tl8 | 67.545 | 10 | −35.43750 |  | −0.089 | 0.5714 |
| Our DFT code | r2scan+rvv10 | 500 | P8Po24Tl8N1 | 65.898 | 4 | −41.82174 |  | −0.102 | 0.6040 |
| Our DFT code | r2scan+rvv10 | 500 | P8Po24Tl8 | 67.545 | 4 | −33.97647 |  | −0.036 | 0.5522 |
| Our DFT code | r2scan+rvv10 | 500 | P8Po24Tl8N1 | 65.898 | 6 | −43.47831 |  | −0.146 | 0.7561 |
| Our DFT code | r2scan+rvv10 | 500 | P8Po24Tl8 | 67.545 | 6 | −35.81940 |  | −0.070 | 0.5421 |
| Our DFT code | r2scan+rvv10 | 500 | P8Po24Tl8N1 | 65.898 | 11 | −42.98895 |  | −0.145 | 0.7978 |
| Our DFT code | r2scan+rvv10 | 500 | P8Po24Tl8 | 67.545 | 11 | −35.35256 |  | −0.072 | 0.5082 |
| Our DFT code | r2scan+rvv10 | 500 | P8Po24Tl8 | 67.545 | 6 | −35.85908 |  | −0.129 | 0.5021 |
| Our DFT code | r2scan+rvv10 | 500 | P8Po24Tl8 | 67.545 | 11 | −35.36473 |  | −0.128 | 0.5052 |
| Our DFT code | r2scan+rvv10 | 500 | N2 | 975.000 | 1 | −17.63309 | −10.7074 −1.5517 | 0.000 | 0.0017 |

Further known sources of error: the slab's atoms that were held still.
